# A search for the first decomposition for S9: Ra2HoIn2I13

Its self-consistent runs, the preliminary ones and those for corrections included. Energies and band edges depend on the cutoff and k-points, and different programs and functionals share no zero
| Program | Functional | Cutoff (eV) | Cell | Å³/atom | k-points | Energy (eV) | Pressure (GPa) | Largest force (eV/Å) |
| --- | --- | --- | --- | --- | --- | --- | --- | --- |
| VASP | r2scan+rvv10 (spin, 4f in the core) | 500 | Ho2I6 | 47.050 | 4 | −224.04359 |  | 0.0555 |
| VASP | r2scan+rvv10 (4f in the core) | 600 | Ho2I6 | 41.946 | 4 | −224.14514 | 0.015 | 0.0027 |
| VASP | r2scan+rvv10 (4f in the core) | 600 | Ho2I6 | 41.854 | 4 | −224.18281 | 0.009 | 0.0029 |
| VASP | r2scan+rvv10 (4f in the core) | 600 | Ho2I6 | 41.854 | 14 | −224.18326 | 0.004 | 0.0034 |
| VASP | r2scan+rvv10 (spin) | 500 | In2I6 | 41.817 | 10 | −195.37711 |  | 0.0607 |
| VASP | r2scan+rvv10 | 600 | In2I6 | 39.793 | 6 | −195.40604 | 0.001 | 0.0163 |
| VASP | r2scan+rvv10 | 600 | In2I6 | 39.793 | 24 | −195.42696 | −0.045 | 0.0297 |
| VASP | r2scan+rvv10 (spin) | 500 | Ra4I8 | 45.977 | 6 | −475.64024 |  | 0.1343 |
| VASP | r2scan+rvv10 | 600 | Ra4I8 | 44.560 | 5 | −475.71746 | 0.016 | 0.0119 |
| VASP | r2scan+rvv10 | 600 | Ra4I8 | 44.560 | 16 | −475.74414 | −0.025 | 0.0195 |
| VASP | r2scan+rvv10 (spin) | 500 | Ra1I8In2 | 57.382 | 4 | −313.45057 |  | 0.1263 |
| VASP | r2scan+rvv10 | 600 | Ra1I8In2 | 47.388 | 4 | −313.82586 | 0.010 | 0.0277 |
| VASP | r2scan+rvv10 | 600 | Ra1I8In2 | 47.654 | 4 | −313.80471 | −0.018 | 0.0197 |
| VASP | r2scan+rvv10 | 600 | Ra1I8In2 | 47.654 | 16 | −313.83330 | −0.040 | 0.0415 |
| VASP | r2scan+rvv10 (spin) | 500 | In8I16 | 44.304 | 5 | −581.31079 |  | 0.0279 |
| VASP | r2scan+rvv10 | 600 | In8I16 | 42.936 | 3 | −581.33324 | −0.056 | 0.0092 |
| VASP | r2scan+rvv10 | 600 | In8I16 | 42.936 | 10 | −581.39977 | −0.080 | 0.0332 |
| VASP | r2scan+rvv10 (spin) | 500 | Ra4In4I12 | 45.968 | 4 | −665.05294 |  | 0.1588 |
| VASP | r2scan+rvv10 | 600 | Ra4In4I12 | 44.318 | 4 | −665.21977 | 0.005 | 0.0148 |
| VASP | r2scan+rvv10 | 600 | Ra4In4I12 | 44.318 | 11 | −665.20563 | 0.012 | 0.0193 |
| VASP | r2scan+rvv10 (spin) | 500 | Ra6In2I14 | 52.257 | 4 | −806.67282 |  | 0.1583 |
| VASP | r2scan+rvv10 | 600 | Ra6In2I14 | 52.152 | 3 | −806.71718 | 0.003 | 0.0097 |
| VASP | r2scan+rvv10 | 600 | Ra6In2I14 | 52.152 | 8 | −806.74188 | 0.003 | 0.0107 |
